# A search for the first reaction for S2: Sr3V5F26

Its self-consistent runs, the preliminary ones and those for corrections included. Energies and band edges depend on the cutoff and k-points, and different programs and functionals share no zero
| Program | Functional | Cutoff (eV) | Cell | Å³/atom | k-points | Energy (eV) | Pressure (GPa) | Largest force (eV/Å) |
| --- | --- | --- | --- | --- | --- | --- | --- | --- |
| VASP | r2scan+rvv10 (spin) | 500 | V2F8 | 12.833 | 16 | −85.36349 |  | 0.4376 |
| VASP | r2scan+rvv10 (spin) | 600 | V2F8 | 11.940 | 10 | −85.44830 | 0.028 | 0.0085 |
| VASP | r2scan+rvv10 | 500 | V2F8 | 11.940 | 16 | −84.23731 |  | 0.2107 |
| VASP | r2scan+rvv10 (spin) | 500 | V2F8 | 11.940 | 16 | −85.43531 |  | 0.0118 |
| VASP | r2scan+rvv10 (spin) | 500 | V2F8 | 11.940 | 16 | −85.44695 |  | 0.0306 |
| VASP | r2scan+rvv10 (spin) | 500 | V4F16 | 11.940 | 8 | −170.87927 |  | 0.0228 |
| VASP | r2scan+rvv10 (spin) | 500 | V2F8 | 11.940 | 16 | −85.42981 |  | 0.0278 |
| VASP | r2scan+rvv10 (spin) | 500 | V4F16 | 11.940 | 8 | −170.90256 |  | 0.0377 |
| VASP | r2scan+rvv10 (spin) | 500 | V4F16 | 11.940 | 10 | −170.87144 |  | 0.0353 |
| VASP | r2scan+rvv10 (spin) | 500 | V2F8 | 11.940 | 16 | −85.43473 |  | 0.0121 |
| VASP | r2scan+rvv10 (spin) | 600 | V4F16 | 11.940 | 30 | −170.92324 | −0.016 | 0.0388 |
| VASP | r2scan+rvv10 (spin) | 500 | Sr1V1F6 | 12.629 | 12 | −81.25914 |  | 0.1935 |
| VASP | r2scan+rvv10 (spin) | 600 | Sr1V1F6 | 12.429 | 12 | −81.28409 | −0.035 | 0.0107 |
| VASP | r2scan+rvv10 (spin) | 600 | Sr1V1F6 | 12.429 | 60 | −81.28407 | 0.029 | 0.0108 |
| VASP | r2scan+rvv10 | 500 | Sr1V1F6 | 12.429 | 17 | −80.59653 |  | 0.1097 |
| VASP | r2scan+rvv10 (spin) | 500 | Sr1V1F6 | 12.429 | 17 | −81.26892 |  | 0.0099 |
| VASP | r2scan+rvv10 (spin) | 500 | Sr2V2F12 | 12.429 | 10 | −162.53605 |  | 0.0127 |
| VASP | r2scan+rvv10 (spin) | 500 | Sr2V2F12 | 12.429 | 24 | −162.54084 |  | 0.0145 |
| VASP | r2scan+rvv10 (spin) | 500 | Sr1V1F6 | 12.429 | 23 | −81.26947 |  | 0.0100 |
| VASP | r2scan+rvv10 (spin) | 600 | Sr1V1F6 | 12.429 | 38 | −81.28400 | 0.035 | 0.0108 |
| VASP | r2scan+rvv10 (spin) | 500 | Mg4O8 | 9.434 | 8 | −85.56784 |  | 0.1088 |
| VASP | r2scan+rvv10 | 600 | Mg4O8 | 9.289 | 6 | −85.58660 | 0.085 | 0.0065 |
| VASP | r2scan+rvv10 | 600 | Mg4O8 | 9.289 | 22 | −85.58614 | 0.089 | 0.0067 |
| VASP | r2scan+rvv10 (spin) | 500 | Mg1O1 | 9.263 | 16 | −15.89598 |  | 0.0000 |
| VASP | r2scan+rvv10 | 600 | Mg1O1 | 9.173 | 16 | −15.89379 | 0.041 | 0.0000 |
| VASP | r2scan+rvv10 | 600 | Mg1O1 | 9.173 | 47 | −15.89402 | 0.042 | 0.0000 |
| VASP | r2scan+rvv10 (spin) | 500 | Mg12O12 | 9.341 | 7 | −189.66485 |  | 0.0317 |
| VASP | r2scan+rvv10 | 600 | Mg12O12 | 9.227 | 6 | −189.64492 | 0.024 | 0.0032 |
| VASP | r2scan+rvv10 | 600 | Mg12O12 | 9.227 | 14 | −189.64770 | 0.016 | 0.0028 |
| VASP | r2scan+rvv10 (spin) | 500 | Mg8O8 | 9.372 | 8 | −126.07959 |  | 0.0653 |
| VASP | r2scan+rvv10 | 600 | Mg8O8 | 9.251 | 8 | −126.07333 | 0.035 | 0.0068 |
| VASP | r2scan+rvv10 | 600 | Mg8O8 | 9.251 | 21 | −126.07379 | 0.041 | 0.0067 |
| VASP | r2scan+rvv10 (spin) | 500 | Mg2F4 | 10.788 | 20 | −42.61829 |  | 0.0567 |
| VASP | r2scan+rvv10 | 600 | Mg2F4 | 10.663 | 16 | −42.62235 | −0.072 | 0.0026 |
| VASP | r2scan+rvv10 | 600 | Mg2F4 | 10.663 | 63 | −42.62247 | −0.071 | 0.0030 |
| VASP | r2scan+rvv10 (spin) | 500 | Mg1V1F6 | 12.266 | 14 | −64.05178 |  | 0.1415 |
| VASP | r2scan+rvv10 (spin) | 600 | Mg1V1F6 | 11.793 | 18 | −64.06794 | 0.115 | 0.0099 |
| VASP | r2scan+rvv10 | 500 | Mg1V1F6 | 11.793 | 30 | −63.57612 |  | 0.0416 |
| VASP | r2scan+rvv10 (spin) | 500 | Mg1V1F6 | 11.793 | 30 | −64.06683 |  | 0.0132 |
| VASP | r2scan+rvv10 (spin) | 500 | Mg2V2F12 | 11.793 | 52 | −128.48727 |  | 0.3208 |
| VASP | r2scan+rvv10 (spin) | 500 | Mg1V1F6 | 11.793 | 36 | −64.06097 |  | 0.0119 |
| VASP | r2scan+rvv10 (spin) | 500 | Mg2V2F12 | 11.793 | 15 | −128.12645 |  | 0.0171 |
| VASP | r2scan+rvv10 (spin) | 500 | Mg2V2F12 | 11.793 | 52 | −128.48880 |  | 0.3223 |
| VASP | r2scan+rvv10 (spin) | 500 | Mg1V1F6 | 11.791 | 50 | −64.23826 |  | 0.1812 |
| VASP | r2scan+rvv10 (spin) | 500 | Mg1V1F6 | 11.793 | 18 | −64.06218 |  | 0.0140 |
| VASP | r2scan+rvv10 (spin) | 500 | Mg1V1F6 | 11.791 | 50 | −64.24786 |  | 0.1221 |
| VASP | r2scan+rvv10 (spin) | 600 | Mg2V2F12 | 11.752 | 20 | −128.53310 | −0.006 | 0.0207 |
| VASP | r2scan+rvv10 (spin) | 500 | V2F4O2 | 12.279 | 17 | −78.76924 |  | 0.4176 |
| VASP | r2scan+rvv10 (spin) | 600 | V2F4O2 | 11.636 | 17 | −78.82750 | −0.086 | 0.0103 |
| VASP | r2scan+rvv10 (spin) | 600 | V2F4O2 | 11.636 | 68 | −78.82804 | −0.034 | 0.0116 |
| VASP | r2scan+rvv10 | 500 | V2F4O2 | 11.636 | 33 | −77.73116 |  | 1.0411 |
| VASP | r2scan+rvv10 (spin) | 500 | V2F4O2 | 11.636 | 33 | −78.79813 |  | 0.0304 |
| VASP | r2scan+rvv10 (spin) | 500 | V2F4O2 | 11.636 | 33 | −78.64353 |  | 0.5582 |
| VASP | r2scan+rvv10 (spin) | 500 | V4F8O4 | 11.636 | 21 | −157.61360 |  | 0.0262 |
| VASP | r2scan+rvv10 (spin) | 500 | V2F4O2 | 11.636 | 36 | −78.79958 |  | 0.0300 |
| VASP | r2scan+rvv10 (spin) | 500 | V4F8O4 | 11.636 | 21 | −157.33129 |  | 0.5430 |
| VASP | r2scan+rvv10 (spin) | 500 | V4F8O4 | 11.636 | 31 | −157.45786 |  | 0.6728 |
| VASP | r2scan+rvv10 (spin) | 500 | V2F4O2 | 11.636 | 39 | −78.79863 |  | 0.0282 |
| VASP | r2scan+rvv10 (spin) | 500 | V4F8O4 | 11.636 | 31 | −157.43569 |  | 0.6859 |
| VASP | r2scan+rvv10 (spin) | 500 | V2F4O2 | 11.636 | 39 | −78.79791 |  | 0.0302 |
| VASP | r2scan+rvv10 (spin) | 600 | V4F8O4 | 11.690 | 16 | −157.52511 | 0.001 | 0.0197 |
